# A search for the full decomposition for F1-1: Ca3Sc2P4O16

Its self-consistent runs, the preliminary ones and those for corrections included. Energies and band edges depend on the cutoff and k-points, and different programs and functionals share no zero
| Program | Functional | Cutoff (eV) | Cell | Å³/atom | k-points | Energy (eV) | Pressure (GPa) | Largest force (eV/Å) |
| --- | --- | --- | --- | --- | --- | --- | --- | --- |
| VASP | r2scan+rvv10 (spin) | 500 | Ca3P2O8 | 11.381 | 7 | −140.33340 |  | 0.0481 |
| VASP | r2scan+rvv10 | 600 | Ca3P2O8 | 11.227 | 5 | −140.37692 | −0.016 | 0.0044 |
| VASP | r2scan+rvv10 | 600 | Ca3P2O8 | 11.227 | 28 | −140.37695 | −0.003 | 0.0039 |
| VASP | r2scan+rvv10 (spin) | 500 | Sc2P2O8 | 10.511 | 9 | −129.69092 |  | 0.0733 |
| VASP | r2scan+rvv10 | 600 | Sc2P2O8 | 10.378 | 6 | −129.72901 | 0.046 | 0.0014 |
| VASP | r2scan+rvv10 | 600 | Sc2P2O8 | 10.378 | 27 | −129.72899 | 0.070 | 0.0018 |
| VASP | r2scan+rvv10 (spin) | 500 | Ca9P6 | 27.277 | 6 | −178.33016 |  | 0.0683 |
| VASP | r2scan+rvv10 | 600 | Ca9P6 | 26.839 | 6 | −178.38546 | −0.000 | 0.0086 |
| VASP | r2scan+rvv10 | 600 | Ca9P6 | 26.839 | 20 | −178.39934 | 0.012 | 0.0122 |
| VASP | r2scan+rvv10 (spin) | 500 | Sc1P1 | 18.893 | 10 | −25.83370 |  | 0.0000 |
| VASP | r2scan+rvv10 | 600 | Sc1P1 | 18.618 | 29 | −25.85864 | 0.175 | 0.0000 |
| VASP | r2scan+rvv10 (spin) | 500 | Sc1P1 | 18.618 | 45 | −25.84605 |  | 0.0000 |
| VASP | r2scan+rvv10 | 500 | Sc1P1 | 18.618 | 45 | −25.84605 |  | 0.0000 |
| VASP | r2scan+rvv10 | 600 | Sc1P1 | 18.618 | 104 | −25.85796 | 0.212 | 0.0000 |
